# A comparison of methods: Ca5Mg4H14S2

The nominal charges in Ca5Mg4H14S2 are Ca +2, Mg +2, H -1 and S -2.

VASP's OUTCAR for polymorph F1, relaxed in r2SCAN+D3(BJ)
  FREE ENERGIE OF THE ION-ELECTRON SYSTEM (eV)
  ---------------------------------------------------
  free  energy   TOTEN  =      -322.53568344 eV
  energy  without entropy=     -322.53568344  energy(sigma->0) =     -322.53568344
 Edisp (eV)   -4.40637
  in kB      -3.92834    -3.05526    -2.86624    -0.04897    -0.03120    -0.05715
  external pressure =       -3.28 kB  Pullay stress =        0.00 kB
 VOLUME and BASIS-vectors are now :
 -----------------------------------------------------------------------------
  energy-cutoff  :      600.00
  volume of cell :      606.36
      direct lattice vectors                 reciprocal lattice vectors
     7.230302286  0.002456909 -0.003450413     0.138306159 -0.028058233 -0.021329557
     1.790158603  8.825643086 -0.001968697    -0.000050378  0.113310859 -0.024882071
     1.888818092  2.087340520  9.501748805     0.000050213  0.000013288  0.105230883
  length of vectors
     7.230303527  9.005367710  9.909987618     0.142726340  0.116010649  0.105230896

VASP's OUTCAR for polymorph F1, relaxed in r2SCAN+D4
  FREE ENERGIE OF THE ION-ELECTRON SYSTEM (eV)
  ---------------------------------------------------
  free  energy   TOTEN  =      -320.55169982 eV
  energy  without entropy=     -320.55169982  energy(sigma->0) =     -320.55169982
  Edisp (eV):   -2.37681
  in kB      -6.79425    -6.30834    -6.17733    -0.02564     0.03695     0.01187
  external pressure =       -6.43 kB  Pullay stress =        0.00 kB
 VOLUME and BASIS-vectors are now :
 -----------------------------------------------------------------------------
  energy-cutoff  :      600.00
  volume of cell :      617.88
      direct lattice vectors                 reciprocal lattice vectors
     7.253770697 -0.002116338  0.002477400     0.137858425 -0.027771503 -0.021061601
     1.793039322  8.903683758 -0.003945765     0.000041189  0.112293835 -0.024671491
     1.884684169  2.100974323  9.565862555    -0.000035686  0.000053512  0.104533682
  length of vectors
     7.253771429  9.082433047  9.973557737     0.142196318  0.114972126  0.104533701

VASP's OUTCAR for polymorph F1, relaxed in r2SCAN+rVV10
  FREE ENERGIE OF THE ION-ELECTRON SYSTEM (eV)
  ---------------------------------------------------
  free  energy   TOTEN  =      -313.39927657 eV
  energy  without entropy=     -313.39927657  energy(sigma->0) =     -313.39927657
  in kB      -3.32195    -1.82533    -1.93426     0.04708    -0.06755    -0.14554
  external pressure =       -2.36 kB  Pullay stress =        0.00 kB
 VOLUME and BASIS-vectors are now :
 -----------------------------------------------------------------------------
  energy-cutoff  :      600.00
  volume of cell :      613.36
      direct lattice vectors                 reciprocal lattice vectors
     7.256153871  0.008306556  0.001218353     0.137849389 -0.027743980 -0.021277043
     1.783404347  8.863408826 -0.003056560    -0.000125003  0.112839993 -0.024844531
     1.895406398  2.102278686  9.538686063    -0.000017647  0.000039702  0.104830998
  length of vectors
     7.256158728  9.041048414  9.949807681     0.142214258  0.115542764  0.104831007

VASP's OUTCAR for polymorph F3, relaxed in r2SCAN+D3(BJ)
  FREE ENERGIE OF THE ION-ELECTRON SYSTEM (eV)
  ---------------------------------------------------
  free  energy   TOTEN  =      -322.70147337 eV
  energy  without entropy=     -322.70147337  energy(sigma->0) =     -322.70147337
 Edisp (eV)   -4.50524
  in kB      -3.17381    -2.09474    -2.14822    -0.02702     0.09275     0.05203
  external pressure =       -2.47 kB  Pullay stress =        0.00 kB
 VOLUME and BASIS-vectors are now :
 -----------------------------------------------------------------------------
  energy-cutoff  :      600.00
  volume of cell :      592.97
      direct lattice vectors                 reciprocal lattice vectors
     7.283847105 -0.003242781  0.005128385     0.137294408 -0.029588598 -0.024846699
     1.868103281  8.663079863  0.006107436     0.000063313  0.115430674 -0.016933780
     1.997799427  1.377680392  9.398554758    -0.000074957 -0.000058865  0.106423899
  length of vectors
     7.283849632  8.862211907  9.706803663     0.142627480  0.116666179  0.106423942

VASP's OUTCAR for polymorph F3, relaxed in r2SCAN+D4
  FREE ENERGIE OF THE ION-ELECTRON SYSTEM (eV)
  ---------------------------------------------------
  free  energy   TOTEN  =      -320.63890080 eV
  energy  without entropy=     -320.63890080  energy(sigma->0) =     -320.63890080
  Edisp (eV):   -2.40223
  in kB      -3.04921    -2.19762    -2.22550    -0.02612     0.15047     0.05504
  external pressure =       -2.49 kB  Pullay stress =        0.00 kB
 VOLUME and BASIS-vectors are now :
 -----------------------------------------------------------------------------
  energy-cutoff  :      600.00
  volume of cell :      600.13
      direct lattice vectors                 reciprocal lattice vectors
     7.313073051 -0.002412073  0.006128932     0.136752466 -0.029477378 -0.024779706
     1.876601236  8.701528182  0.005311344     0.000052034  0.114921411 -0.016858942
     2.007237909  1.382825236  9.432422924    -0.000088887 -0.000045558  0.106042893
  length of vectors
     7.313076017  8.901587112  9.742269339     0.142071062  0.116151441  0.106042940

VASP's OUTCAR for polymorph F3, relaxed in r2SCAN+rVV10
  FREE ENERGIE OF THE ION-ELECTRON SYSTEM (eV)
  ---------------------------------------------------
  free  energy   TOTEN  =      -313.53008692 eV
  energy  without entropy=     -313.53008692  energy(sigma->0) =     -313.53008692
  in kB      -3.70264    -1.93953    -2.21790    -0.11345     0.23095     0.22368
  external pressure =       -2.62 kB  Pullay stress =        0.00 kB
 VOLUME and BASIS-vectors are now :
 -----------------------------------------------------------------------------
  energy-cutoff  :      600.00
  volume of cell :      601.10
      direct lattice vectors                 reciprocal lattice vectors
     7.321253632  0.002438658  0.014007733     0.136645161 -0.029484535 -0.024413401
     1.878658519  8.698084256  0.010266011    -0.000006343  0.114988930 -0.016703858
     1.983506496  1.372112208  9.444832206    -0.000202653 -0.000081258  0.105932370
  length of vectors
     7.321267439  8.898659053  9.747914922     0.141905785  0.116195838  0.105932595

VASP's OUTCAR for polymorph S152, relaxed in r2SCAN+D3(BJ)
  FREE ENERGIE OF THE ION-ELECTRON SYSTEM (eV)
  ---------------------------------------------------
  free  energy   TOTEN  =      -321.87981343 eV
  energy  without entropy=     -321.87981343  energy(sigma->0) =     -321.87981343
 Edisp (eV)   -3.93954
  in kB      -2.20686    -2.06968    -1.81498     0.01131    -0.03269     0.02801
  external pressure =       -2.03 kB  Pullay stress =        0.00 kB
 VOLUME and BASIS-vectors are now :
 -----------------------------------------------------------------------------
  energy-cutoff  :      600.00
  volume of cell :      678.28
      direct lattice vectors                 reciprocal lattice vectors
     3.707893264  0.000075965  0.004301307     0.269698158 -0.000056103 -0.002785058
     0.001593013  7.379750089  0.005604981     0.000009855  0.135514212 -0.010888578
     0.256406210  1.991829594 24.789622644    -0.000046798 -0.000030630  0.040342406
  length of vectors
     3.707895760  7.379752390 24.870836739     0.269712544  0.135950957  0.040342444

VASP's OUTCAR for polymorph S152, relaxed in r2SCAN+D4
  FREE ENERGIE OF THE ION-ELECTRON SYSTEM (eV)
  ---------------------------------------------------
  free  energy   TOTEN  =      -320.31985730 eV
  energy  without entropy=     -320.31985730  energy(sigma->0) =     -320.31985730
  Edisp (eV):   -2.35220
  in kB      -2.09962    -2.03337    -2.22434     0.00246     0.00226     0.03983
  external pressure =       -2.12 kB  Pullay stress =        0.00 kB
 VOLUME and BASIS-vectors are now :
 -----------------------------------------------------------------------------
  energy-cutoff  :      600.00
  volume of cell :      684.55
      direct lattice vectors                 reciprocal lattice vectors
     3.716752570  0.000091833  0.003449493     0.269054575 -0.000040550 -0.002690506
     0.001134846  7.401792065  0.001930028     0.000006533  0.135105190 -0.010636306
     0.249130102  1.958996674 24.883850366    -0.000037298 -0.000010473  0.040187905
  length of vectors
     3.716754172  7.401792404 24.962086107     0.269068030  0.135523221  0.040187923

VASP's OUTCAR for polymorph S152, relaxed in r2SCAN+rVV10
  FREE ENERGIE OF THE ION-ELECTRON SYSTEM (eV)
  ---------------------------------------------------
  free  energy   TOTEN  =      -312.87297828 eV
  energy  without entropy=     -312.87297828  energy(sigma->0) =     -312.87297828
  in kB      -2.79127    -2.28888    -2.26854    -0.00042     0.05224     0.09822
  external pressure =       -2.45 kB  Pullay stress =        0.00 kB
 VOLUME and BASIS-vectors are now :
 -----------------------------------------------------------------------------
  energy-cutoff  :      600.00
  volume of cell :      685.80
      direct lattice vectors                 reciprocal lattice vectors
     3.721092233  0.000199588  0.000535337     0.268738650 -0.000037841 -0.002422768
     0.001049320  7.403168830  0.000764503    -0.000005702  0.135078401 -0.010725316
     0.224714499  1.976684456 24.894938620    -0.000005779 -0.000004147  0.040169189
  length of vectors
     3.721092276  7.403168944 24.974301731     0.268749574  0.135503530  0.040169190

VASP's OUTCAR for CaS, relaxed in r2SCAN+D3(BJ)
  FREE ENERGIE OF THE ION-ELECTRON SYSTEM (eV)
  ---------------------------------------------------
  free  energy   TOTEN  =       -25.22324324 eV
  energy  without entropy=      -25.22324324  energy(sigma->0) =      -25.22324324
 Edisp (eV)   -0.32375
  in kB      -0.72035    -0.72035    -0.72035     0.00000     0.00000     0.00000
  external pressure =       -0.72 kB  Pullay stress =        0.00 kB
 VOLUME and BASIS-vectors are now :
 -----------------------------------------------------------------------------
  energy-cutoff  :      600.00
  volume of cell :       45.28
      direct lattice vectors                 reciprocal lattice vectors
    -0.000000000  2.828969276  2.828969276    -0.176742817  0.176742817  0.176742817
     2.828969276 -0.000000000  2.828969276     0.176742817 -0.176742817  0.176742817
     2.828969276  2.828969276 -0.000000000     0.176742817  0.176742817 -0.176742817
  length of vectors
     4.000766718  4.000766718  4.000766718     0.306127539  0.306127539  0.306127539

VASP's OUTCAR for CaS, relaxed in r2SCAN+D4
  FREE ENERGIE OF THE ION-ELECTRON SYSTEM (eV)
  ---------------------------------------------------
  free  energy   TOTEN  =       -25.06801040 eV
  energy  without entropy=      -25.06801040  energy(sigma->0) =      -25.06801040
  Edisp (eV):   -0.16627
  in kB      -0.65224    -0.65224    -0.65224     0.00000     0.00000     0.00000
  external pressure =       -0.65 kB  Pullay stress =        0.00 kB
 VOLUME and BASIS-vectors are now :
 -----------------------------------------------------------------------------
  energy-cutoff  :      600.00
  volume of cell :       45.70
      direct lattice vectors                 reciprocal lattice vectors
    -0.000000000  2.837664178  2.837664178    -0.176201259  0.176201259  0.176201259
     2.837664178 -0.000000000  2.837664178     0.176201259 -0.176201259  0.176201259
     2.837664178  2.837664178 -0.000000000     0.176201259  0.176201259 -0.176201259
  length of vectors
     4.013063166  4.013063166  4.013063166     0.305189532  0.305189532  0.305189532

VASP's OUTCAR for CaS, relaxed in r2SCAN+rVV10
  FREE ENERGIE OF THE ION-ELECTRON SYSTEM (eV)
  ---------------------------------------------------
  free  energy   TOTEN  =       -24.49344923 eV
  energy  without entropy=      -24.49344923  energy(sigma->0) =      -24.49344923
  in kB      -0.64938    -0.64938    -0.64938     0.00000     0.00000    -0.00000
  external pressure =       -0.65 kB  Pullay stress =        0.00 kB
 VOLUME and BASIS-vectors are now :
 -----------------------------------------------------------------------------
  energy-cutoff  :      600.00
  volume of cell :       45.60
      direct lattice vectors                 reciprocal lattice vectors
    -0.000000000  2.835527411  2.835527411    -0.176334039  0.176334039  0.176334039
     2.835527411  0.000000000  2.835527411     0.176334039 -0.176334039  0.176334039
     2.835527411  2.835527411  0.000000000     0.176334039  0.176334039 -0.176334039
  length of vectors
     4.010041322  4.010041322  4.010041322     0.305419514  0.305419514  0.305419514

VASP's OUTCAR for MgH2, relaxed in r2SCAN+D3(BJ)
  FREE ENERGIE OF THE ION-ELECTRON SYSTEM (eV)
  ---------------------------------------------------
  free  energy   TOTEN  =       -24.11699090 eV
  energy  without entropy=      -24.11699090  energy(sigma->0) =      -24.11699090
 Edisp (eV)   -0.39916
  in kB      -2.98833    -2.98833    -2.73297     0.00000     0.00000     0.00000
  external pressure =       -2.90 kB  Pullay stress =        0.00 kB
 VOLUME and BASIS-vectors are now :
 -----------------------------------------------------------------------------
  energy-cutoff  :      600.00
  volume of cell :       58.77
      direct lattice vectors                 reciprocal lattice vectors
     0.000000000  0.000000000  2.977814251     0.000000000  0.000000000  0.335816782
     4.442675019  0.000000000  0.000000000     0.225089613  0.000000000  0.000000000
     0.000000000  4.442675019  0.000000000     0.000000000  0.225089613  0.000000000
  length of vectors
     2.977814251  4.442675019  4.442675019     0.335816782  0.225089613  0.225089613

VASP's OUTCAR for MgH2, relaxed in r2SCAN+D4
  FREE ENERGIE OF THE ION-ELECTRON SYSTEM (eV)
  ---------------------------------------------------
  free  energy   TOTEN  =       -23.97059856 eV
  energy  without entropy=      -23.97059856  energy(sigma->0) =      -23.97059856
  Edisp (eV):   -0.24997
  in kB      -2.94300    -2.94300    -2.76869    -0.00000     0.00000     0.00000
  external pressure =       -2.88 kB  Pullay stress =        0.00 kB
 VOLUME and BASIS-vectors are now :
 -----------------------------------------------------------------------------
  energy-cutoff  :      600.00
  volume of cell :       59.31
      direct lattice vectors                 reciprocal lattice vectors
     0.000000000  0.000000000  2.983907690     0.000000000  0.000000000  0.335131011
     4.458156393  0.000000000  0.000000000     0.224307968  0.000000000  0.000000000
     0.000000000  4.458156393  0.000000000     0.000000000  0.224307968  0.000000000
  length of vectors
     2.983907690  4.458156393  4.458156393     0.335131011  0.224307968  0.224307968

VASP's OUTCAR for MgH2, relaxed in r2SCAN+rVV10
  FREE ENERGIE OF THE ION-ELECTRON SYSTEM (eV)
  ---------------------------------------------------
  free  energy   TOTEN  =       -23.37314724 eV
  energy  without entropy=      -23.37314724  energy(sigma->0) =      -23.37314724
  in kB      -2.87262    -2.87262    -2.85995     0.00000     0.00000     0.00000
  external pressure =       -2.87 kB  Pullay stress =        0.00 kB
 VOLUME and BASIS-vectors are now :
 -----------------------------------------------------------------------------
  energy-cutoff  :      600.00
  volume of cell :       59.63
      direct lattice vectors                 reciprocal lattice vectors
     0.000000000  0.000000000  2.990114111     0.000000000  0.000000000  0.334435397
     4.465860701  0.000000000  0.000000000     0.223921001  0.000000000  0.000000000
     0.000000000  4.465860701  0.000000000     0.000000000  0.223921001  0.000000000
  length of vectors
     2.990114111  4.465860701  4.465860701     0.334435397  0.223921001  0.223921001

VASP's OUTCAR for Ca19Mg8H54, relaxed in r2SCAN+D3(BJ)
  FREE ENERGIE OF THE ION-ELECTRON SYSTEM (eV)
  ---------------------------------------------------
  free  energy   TOTEN  =      -498.20004189 eV
  energy  without entropy=     -498.20004189  energy(sigma->0) =     -498.20004189
 Edisp (eV)   -6.12442
  in kB      -2.66222    -2.66222    -2.66222    -0.00000    -0.00000    -0.00000
  external pressure =       -2.66 kB  Pullay stress =        0.00 kB
 VOLUME and BASIS-vectors are now :
 -----------------------------------------------------------------------------
  energy-cutoff  :      600.00
  volume of cell :      873.91
      direct lattice vectors                 reciprocal lattice vectors
    -6.022862166  6.022862166  6.022862166    -0.000000000  0.083017009  0.083017009
     6.022862166 -6.022862166  6.022862166     0.083017009 -0.000000000  0.083017009
     6.022862166  6.022862166 -6.022862166     0.083017009  0.083017009 -0.000000000
  length of vectors
    10.431903279 10.431903279 10.431903279     0.117403779  0.117403779  0.117403779

VASP's OUTCAR for Ca19Mg8H54, relaxed in r2SCAN+D4
  FREE ENERGIE OF THE ION-ELECTRON SYSTEM (eV)
  ---------------------------------------------------
  free  energy   TOTEN  =      -495.43378953 eV
  energy  without entropy=     -495.43378953  energy(sigma->0) =     -495.43378953
  Edisp (eV):   -3.30090
  in kB      -2.68567    -2.68567    -2.68567    -0.00000    -0.00000    -0.00000
  external pressure =       -2.69 kB  Pullay stress =        0.00 kB
 VOLUME and BASIS-vectors are now :
 -----------------------------------------------------------------------------
  energy-cutoff  :      600.00
  volume of cell :      884.26
      direct lattice vectors                 reciprocal lattice vectors
    -6.046529371  6.046529371  6.046529371    -0.000000000  0.082692065  0.082692065
     6.046529371 -6.046529371  6.046529371     0.082692065 -0.000000000  0.082692065
     6.046529371  6.046529371 -6.046529371     0.082692065  0.082692065 -0.000000000
  length of vectors
    10.472896080 10.472896080 10.472896080     0.116944240  0.116944240  0.116944240

VASP's OUTCAR for Ca19Mg8H54, relaxed in r2SCAN+rVV10
  FREE ENERGIE OF THE ION-ELECTRON SYSTEM (eV)
  ---------------------------------------------------
  free  energy   TOTEN  =      -485.05995558 eV
  energy  without entropy=     -485.05995558  energy(sigma->0) =     -485.05995558
  in kB      -3.02056    -3.02056    -3.02056    -0.00000    -0.00000    -0.00000
  external pressure =       -3.02 kB  Pullay stress =        0.00 kB
 VOLUME and BASIS-vectors are now :
 -----------------------------------------------------------------------------
  energy-cutoff  :      600.00
  volume of cell :      886.44
      direct lattice vectors                 reciprocal lattice vectors
    -6.051497485  6.051497485  6.051497485    -0.000000000  0.082624177  0.082624177
     6.051497485 -6.051497485  6.051497485     0.082624177 -0.000000000  0.082624177
     6.051497485  6.051497485 -6.051497485     0.082624177  0.082624177 -0.000000000
  length of vectors
    10.481501106 10.481501106 10.481501106     0.116848232  0.116848232  0.116848232

VASP's OUTCAR for CaH2, relaxed in r2SCAN+D3(BJ)
  FREE ENERGIE OF THE ION-ELECTRON SYSTEM (eV)
  ---------------------------------------------------
  free  energy   TOTEN  =       -84.53947288 eV
  energy  without entropy=      -84.53947288  energy(sigma->0) =      -84.53947288
 Edisp (eV)   -0.92655
  in kB      -2.68632    -2.76097    -2.72996     0.00000     0.00000     0.00000
  external pressure =       -2.73 kB  Pullay stress =        0.00 kB
 VOLUME and BASIS-vectors are now :
 -----------------------------------------------------------------------------
  energy-cutoff  :      600.00
  volume of cell :      138.20
      direct lattice vectors                 reciprocal lattice vectors
     0.000000000 -3.527837610  0.000000000     0.000000000 -0.283459759  0.000000000
    -5.835480404  0.000000000  0.000000000    -0.171365497  0.000000000  0.000000000
     0.000000000  0.000000000 -6.712879231     0.000000000  0.000000000 -0.148967375
  length of vectors
     3.527837610  5.835480404  6.712879231     0.283459759  0.171365497  0.148967375

VASP's OUTCAR for CaH2, relaxed in r2SCAN+D4
  FREE ENERGIE OF THE ION-ELECTRON SYSTEM (eV)
  ---------------------------------------------------
  free  energy   TOTEN  =       -84.10118073 eV
  energy  without entropy=      -84.10118073  energy(sigma->0) =      -84.10118073
  Edisp (eV):   -0.48008
  in kB      -2.76528    -2.75854    -2.80314     0.00000     0.00000     0.00000
  external pressure =       -2.78 kB  Pullay stress =        0.00 kB
 VOLUME and BASIS-vectors are now :
 -----------------------------------------------------------------------------
  energy-cutoff  :      600.00
  volume of cell :      139.85
      direct lattice vectors                 reciprocal lattice vectors
     0.000000000 -3.542122667  0.000000000    -0.000000000 -0.282316592 -0.000000000
    -5.863715691  0.000000000  0.000000000    -0.170540328 -0.000000000 -0.000000000
     0.000000000  0.000000000 -6.733445980    -0.000000000 -0.000000000 -0.148512367
  length of vectors
     3.542122667  5.863715691  6.733445980     0.282316592  0.170540328  0.148512367

VASP's OUTCAR for CaH2, relaxed in r2SCAN+rVV10
  FREE ENERGIE OF THE ION-ELECTRON SYSTEM (eV)
  ---------------------------------------------------
  free  energy   TOTEN  =       -82.40977429 eV
  energy  without entropy=      -82.40977429  energy(sigma->0) =      -82.40977429
  in kB      -2.83967    -2.94803    -2.93209     0.00000     0.00000     0.00000
  external pressure =       -2.91 kB  Pullay stress =        0.00 kB
 VOLUME and BASIS-vectors are now :
 -----------------------------------------------------------------------------
  energy-cutoff  :      600.00
  volume of cell :      139.88
      direct lattice vectors                 reciprocal lattice vectors
     0.000000000 -3.541771511  0.000000000    -0.000000000 -0.282344583 -0.000000000
    -5.861534950  0.000000000  0.000000000    -0.170603777 -0.000000000 -0.000000000
     0.000000000  0.000000000 -6.738057913    -0.000000000 -0.000000000 -0.148410716
  length of vectors
     3.541771511  5.861534950  6.738057913     0.282344583  0.170603777  0.148410716

VASP's OUTCAR for Mg, relaxed in r2SCAN+D3(BJ)
  FREE ENERGIE OF THE ION-ELECTRON SYSTEM (eV)
  ---------------------------------------------------
  free  energy   TOTEN  =        -8.57669243 eV
  energy  without entropy=       -8.57347960  energy(sigma->0) =       -8.57508602
 Edisp (eV)   -0.28083
  in kB       4.53197     4.53197   -14.13738    -0.00000     0.00000     0.00000
  external pressure =       -1.69 kB  Pullay stress =        0.00 kB
 VOLUME and BASIS-vectors are now :
 -----------------------------------------------------------------------------
  energy-cutoff  :      600.00
  volume of cell :       43.86
      direct lattice vectors                 reciprocal lattice vectors
     3.137758040 -0.000000000  0.000000000     0.318698889  0.184000889 -0.000000000
    -1.568879020  2.717378174  0.000000000     0.000000000  0.368001778 -0.000000000
     0.000000000  0.000000000  5.143463136    -0.000000000 -0.000000000  0.194421535
  length of vectors
     3.137758040  3.137758040  5.143463136     0.368001778  0.368001778  0.194421535

VASP's OUTCAR for Mg, relaxed in r2SCAN+D4
  FREE ENERGIE OF THE ION-ELECTRON SYSTEM (eV)
  ---------------------------------------------------
  free  energy   TOTEN  =        -8.35287277 eV
  energy  without entropy=       -8.34941150  energy(sigma->0) =       -8.35114213
  Edisp (eV):   -0.05517
  in kB       5.48471     5.48471   -13.81473    -0.00000    -0.00000     0.00000
  external pressure =       -0.95 kB  Pullay stress =        0.00 kB
 VOLUME and BASIS-vectors are now :
 -----------------------------------------------------------------------------
  energy-cutoff  :      600.00
  volume of cell :       44.69
      direct lattice vectors                 reciprocal lattice vectors
     3.155395173 -0.000000000  0.000000000     0.316917516  0.182972413 -0.000000000
    -1.577697586  2.732652378  0.000000000     0.000000000  0.365944826 -0.000000000
     0.000000000  0.000000000  5.182534630    -0.000000000 -0.000000000  0.192955778
  length of vectors
     3.155395173  3.155395173  5.182534630     0.365944826  0.365944826  0.192955778

VASP's OUTCAR for Mg, relaxed in r2SCAN+rVV10
  FREE ENERGIE OF THE ION-ELECTRON SYSTEM (eV)
  ---------------------------------------------------
  free  energy   TOTEN  =        -8.05884575 eV
  energy  without entropy=       -8.05536308  energy(sigma->0) =       -8.05710441
  in kB       5.04193     5.04193   -13.83884     0.00000     0.00000     0.00000
  external pressure =       -1.25 kB  Pullay stress =        0.00 kB
 VOLUME and BASIS-vectors are now :
 -----------------------------------------------------------------------------
  energy-cutoff  :      600.00
  volume of cell :       44.74
      direct lattice vectors                 reciprocal lattice vectors
     3.157170754 -0.000000000  0.000000000     0.316739283  0.182869510 -0.000000000
    -1.578585377  2.734190077  0.000000000     0.000000000  0.365739020 -0.000000000
     0.000000000  0.000000000  5.183388095    -0.000000000 -0.000000000  0.192924007
  length of vectors
     3.157170754  3.157170754  5.183388095     0.365739020  0.365739020  0.192924007

VASP's OUTCAR for H2 gas, relaxed in r2SCAN+D3(BJ)
  FREE ENERGIE OF THE ION-ELECTRON SYSTEM (eV)
  ---------------------------------------------------
  free  energy   TOTEN  =        -6.90710176 eV
  energy  without entropy=       -6.90710176  energy(sigma->0) =       -6.90710176
 Edisp (eV)   -0.00060
  in kB      -0.06120    -0.06067    -0.05795     0.00000     0.00003     0.00007
  external pressure =       -0.06 kB  Pullay stress =        0.00 kB
 VOLUME and BASIS-vectors are now :
 -----------------------------------------------------------------------------
  energy-cutoff  :      600.00
  volume of cell :     1541.11
      direct lattice vectors                 reciprocal lattice vectors
    11.018440000  0.000000000  0.000000000     0.090756949 -0.000000000 -0.000000000
     0.000000000 11.334060000  0.000000000    -0.000000000  0.088229637 -0.000000000
     0.000000000  0.000000000 12.340380000     0.000000000 -0.000000000  0.081034782
  length of vectors
    11.018440000 11.334060000 12.340380000     0.090756949  0.088229637  0.081034782

VASP's OUTCAR for H2 gas, relaxed in r2SCAN+D4
  FREE ENERGIE OF THE ION-ELECTRON SYSTEM (eV)
  ---------------------------------------------------
  free  energy   TOTEN  =        -6.90701610 eV
  energy  without entropy=       -6.90701610  energy(sigma->0) =       -6.90701610
  Edisp (eV):   -0.00051
  in kB      -0.06120    -0.06067    -0.05812     0.00000     0.00004     0.00007
  external pressure =       -0.06 kB  Pullay stress =        0.00 kB
 VOLUME and BASIS-vectors are now :
 -----------------------------------------------------------------------------
  energy-cutoff  :      600.00
  volume of cell :     1541.11
      direct lattice vectors                 reciprocal lattice vectors
    11.018440000  0.000000000  0.000000000     0.090756949 -0.000000000 -0.000000000
     0.000000000 11.334060000  0.000000000    -0.000000000  0.088229637 -0.000000000
     0.000000000  0.000000000 12.340380000     0.000000000 -0.000000000  0.081034782
  length of vectors
    11.018440000 11.334060000 12.340380000     0.090756949  0.088229637  0.081034782

VASP's OUTCAR for H2 gas, relaxed in r2SCAN+rVV10
  FREE ENERGIE OF THE ION-ELECTRON SYSTEM (eV)
  ---------------------------------------------------
  free  energy   TOTEN  =        -6.81662067 eV
  energy  without entropy=       -6.81662067  energy(sigma->0) =       -6.81662067
  in kB      -0.06125    -0.06071    -0.05633    -0.00000    -0.00005     0.00012
  external pressure =       -0.06 kB  Pullay stress =        0.00 kB
 VOLUME and BASIS-vectors are now :
 -----------------------------------------------------------------------------
  energy-cutoff  :      600.00
  volume of cell :     1541.11
      direct lattice vectors                 reciprocal lattice vectors
    11.018440000  0.000000000 -0.000000000     0.090756949 -0.000000000 -0.000000000
     0.000000000 11.334060000  0.000000000    -0.000000000  0.088229637 -0.000000000
     0.000000000  0.000000000 12.340380000     0.000000000 -0.000000000  0.081034782
  length of vectors
    11.018440000 11.334060000 12.340380000     0.090756949  0.088229637  0.081034782
